# The study of a defect for S32: TlAgAs3AuO9

Its self-consistent runs, the preliminary ones and those for corrections included. Energies and band edges depend on the cutoff and k-points, and different programs and functionals share no zero. A gap that is reported also takes in k-points off these meshes
| Program | Functional | Cutoff (eV) | Cell | Å³/atom | k-points | Energy (eV) | Band edges on its mesh (eV) | Pressure (GPa) | Largest force (eV/Å) |
| --- | --- | --- | --- | --- | --- | --- | --- | --- | --- |
| Our DFT code | r2scan+rvv10 | 500 | Tl2Ag2Au2As6O18 | 12.942 | 12 | −103830.01253 | 9.4869 11.1349 | −0.628 | 0.0905 |
| Our DFT code | r2scan+rvv10 | 500 | Tl2Ag2Au2As6O18 | 12.899 | 12 | −103830.01640 | 9.5404 11.2001 | 0.000 | 0.0096 |
| Our DFT code | r2scan+rvv10 | 500 | Tl2Ag2Au2As6O18 | 12.899 | 37 | −103830.01717 | 9.5340 11.2001 | 0.000 | 0.0090 |
| Our DFT code | r2scan (the frozen core as stored) | 500 | Tl2Ag2Au2As6O18 | 12.899 | 12 | −103858.37134 | 9.5533 11.2408 | 1.384 | 0.0498 |
| Our DFT code | r2scan (the frozen core as stored) | 500 | Tl2Ag2Au2As6O18 | 12.899 | 37 | −103858.37209 | 9.5462 11.2409 | 1.384 | 0.0494 |
| Our DFT code | r2scan (the frozen core as stored) | 500 | Tl2Ag2Au2As6O18 | 12.899 | 37 | −103858.37209 | 9.5462 11.2409 |  |  |
| Our DFT code | hse06 (the frozen core as stored) | 500 | Tl2Ag2Au2As6O18 | 12.899 | 8 | −103723.19407 | 9.1512 11.5368 |  |  |
| Our DFT code | r2scan (the frozen core as stored) | 500 | Tl2Ag2Au2As6O18 | 12.899 | 18 | −103858.37217 | 9.5662 11.2409 | 1.384 | 0.0494 |
| VASP | r2scan | 420 | Tl2Ag2Au2As6O18 | 12.899 | 18 | −477.89938 |  | −0.478 | 0.0587 |
| VASP | r2scan+rvv10 | 420 | Tl2Ag2Au2As6O18 | 12.899 | 18 | −472.22133 |  | −1.683 | 0.1048 |
| Our DFT code | r2scan | 500 | Tl2Ag2Au2As6O18 | 12.899 | 12 | −103858.34882 | 9.5550 11.2429 | 1.440 | 0.0413 |
| Our DFT code | r2scan | 500 | Tl2Ag2Au2As6O18 | 12.899 | 37 | −103858.34957 | 9.5479 11.2430 | 1.441 | 0.0410 |
| Our DFT code | r2scan | 500 | Tl2Ag2Au2As6O18 | 12.899 | 12 | −103858.34882 | 9.5550 11.2429 |  |  |
| Our DFT code | r2scan | 500 | Tl2Ag2Au2As6O18 | 12.899 | 17 | −103858.34962 | 9.4923 11.2430 |  |  |
| VASP | r2scan+rvv10 | 420 | Ag1 | 17.278 | 104 | −21.03347 |  | −1.804 | 0.0000 |
| VASP | r2scan+rvv10 | 420 | As2 | 28.398 | 133 | −29.14226 |  | −0.436 | 0.1242 |
| VASP | r2scan+rvv10 | 420 | Au1 | 17.537 | 104 | −50.38272 |  | −1.647 | 0.0000 |
| VASP | r2scan+rvv10 | 420 | Ge2 | 22.843 | 47 | −27.57068 |  | −0.285 | 0.0000 |
| VASP | r2scan+rvv10 | 420 | Tl2 | 30.055 | 95 | −105.62103 |  | −0.894 | 0.0000 |
| Our DFT code | r2scan+rvv10 (spin) | 500 | Ag2As2O6 | 11.935 | 15 | −28335.24697 | 9.7019 10.6846 | −2.003 | 0.0478 |
| Our DFT code | r2scan+rvv10 | 500 | Ag2As2O6 | 11.767 | 15 | −28335.25789 | 10.0099 11.0134 | −0.022 | 0.0028 |
| Our DFT code | r2scan+rvv10 | 500 | Ag2As2O6 | 11.767 | 56 | −28335.25816 | 10.0098 11.0134 | −0.019 | 0.0030 |
| Our DFT code | r2scan+rvv10 (spin) | 500 | As4O12Tl2 | 12.774 | 9 | −49174.96138 | 6.7651 8.7860 | −1.617 | 0.0641 |
| Our DFT code | r2scan+rvv10 | 500 | As4O12Tl2 | 12.536 | 8 | −49174.98230 | 7.2356 8.6496 | −0.037 | 0.0065 |
| Our DFT code | r2scan+rvv10 | 500 | As4O12Tl2 | 12.535 | 8 | −49174.98234 | 7.2317 8.6505 | −0.018 | 0.0044 |
| Our DFT code | r2scan+rvv10 | 500 | As4O12Tl2 | 12.535 | 35 | −49174.98455 | 7.2310 8.6510 | −0.011 | 0.0048 |
| Our DFT code | r2scan+rvv10 (spin) | 500 | Ag1Au7 | 17.760 | 8 | −99725.38851 |  | −4.120 | 0.0000 |
| Our DFT code | r2scan+rvv10 | 500 | Ag1Au7 | 17.211 | 10 | −99725.58260 |  | 0.254 | 0.0000 |
| Our DFT code | r2scan+rvv10 (spin) | 420 | Ag1Au7 | 17.211 | 16 | −99725.64011 |  | −0.153 | 0.0000 |
| Our DFT code | r2scan+rvv10 | 420 | Ag1Au7 | 17.211 | 16 | −99725.64011 |  | −0.153 | 0.0000 |
| Our DFT code | r2scan+rvv10 | 500 | Ag1Au7 | 17.211 | 35 | −99725.76152 |  | −0.290 | 0.0000 |
| Our DFT code | r2scan+rvv10 (spin) | 420 | Ag1Au7 | 17.211 | 16 | −99725.50413 |  | −0.059 | 0.0000 |
| Our DFT code | r2scan+rvv10 (spin) | 500 | Ge2O4 | 9.317 | 39 | −10877.32018 | 9.8027 12.4092 | −1.655 | 0.1801 |
| Our DFT code | r2scan+rvv10 | 500 | Ge2O4 | 9.245 | 30 | −10877.33704 | 10.0157 12.5849 | −0.082 | 0.0142 |
| Our DFT code | r2scan+rvv10 | 500 | Ge2O4 | 9.245 | 125 | −10877.33739 | 10.0155 12.5849 | −0.072 | 0.0141 |
| Our DFT code | r2scan+rvv10 (spin) | 500 | Tl1Ge1As1O6 | 11.063 | 19 | −24027.22614 | 8.0425 9.3743 | −1.678 | 0.0272 |
| Our DFT code | r2scan+rvv10 | 500 | Tl1Ge1As1O6 | 10.957 | 13 | −24027.23138 | 8.2144 9.6309 | −0.172 | 0.0262 |
| Our DFT code | r2scan+rvv10 | 500 | Tl1Ge1As1O6 | 10.957 | 65 | −24027.23418 | 8.2136 9.6310 | −0.139 | 0.0265 |

Its other runs
| Program | Run | Functional | Cutoff or basis | Atoms | k-mesh | Charge | Energy (eV) | Levels round the gap (eV) |
| --- | --- | --- | --- | --- | --- | --- | --- | --- |
| VASP | supercell | pbesol | 300 eV | 90 | one point |  | −518.83918 | 4.163 4.398 5.974 6.606 |
| VASP | supercell | pbesol | 300 eV | 90 | one point | -1 | −514.70424 | 4.145 4.364 5.970 6.595 |
| VASP | supercell | pbesol | 300 eV | 90 | one point | -1 | −514.71621 | 4.152 4.388 5.968 6.591 |
| VASP | supercell | pbesol | 300 eV | 90 | one point | +1 | −523.40724 | 3.788 4.067 4.306 5.956 |
| VASP | supercell | pbesol | 300 eV | 90 | one point | +1 | −523.40614 | 3.787 4.067 4.306 5.956 |
| VASP | supercell | pbesol | 300 eV | 90 | one point | +1 | −520.77237 | 4.149 4.418 5.624 6.146 |
| VASP | supercell | pbesol | 300 eV | 90 | one point | -1 | −510.97890 | 4.295 4.482 6.061 6.550 |
| VASP | supercell | pbesol | 300 eV | 90 | one point |  | −519.09314 | 4.093 4.322 5.956 6.587; 3.863 4.124 4.368 5.971 |
| VASP | supercell | pbesol | 300 eV | 90 | one point |  | −515.66207 | 4.342 4.608 6.041 6.506; 4.129 4.375 5.053 6.068 |
| VASP | supercell | pbesol | 300 eV | 90 | one point |  | −519.09311 | 4.093 4.321 5.957 6.588; 3.862 4.123 4.367 5.971 |
| VASP | supercell | r2scan+rvv10 | 420 eV | 90 | one point |  | −1416.72783 | 4.018 4.233 6.212 6.881 |
| VASP | supercell | r2scan+rvv10 | 420 eV | 90 | one point | -1 | −1412.20134 | 4.005 4.224 6.203 6.875 |
| VASP | supercell | r2scan+rvv10 | 420 eV | 90 | one point | +1 | −1418.04486 | 4.002 4.263 5.910 6.450 |
| VASP | supercell | r2scan+rvv10 | 420 eV | 90 | one point |  | −1412.85015 | 4.190 4.502 6.276 6.879; 3.982 4.219 5.487 6.330 |
| VASP | supercell distorted for a carrier | pbesol | 300 eV | 90 | one point | -1 | −514.49812 | 4.171 4.452 5.988 6.599 |
| VASP | supercell distorted for a carrier | pbesol | 300 eV | 90 | one point | -1 | −514.58136 | 4.172 4.439 5.974 6.589 |
| VASP | supercell distorted for a carrier | pbesol | 300 eV | 90 | one point | -1 | −514.49554 | 4.158 4.436 5.978 6.602 |
| VASP | supercell distorted for a carrier | pbesol | 300 eV | 90 | one point | -1 | −514.47597 | 4.168 4.452 5.985 6.607 |
